# Thermoelectric transport: K8MnZn2Co2Cu2PtF24, polymorph S400

The nominal charges in K8MnZn2Co2Cu2PtF24 are K +1, Mn +2, Zn +2, Co +2, Cu +2, Pt +2 and F -1.

Seebeck coefficient from the bands alone at 300 K, by net doping, for S1278 with a gap of 1.15 eV, and for each other ordering listed with its own gap, in μV/K (VASP, r²SCAN+U without spin–orbit coupling; BoltzTraP2; ± is the largest change with a tenth of the k-points left out)
| State | Carriers | 10¹⁸ per cm³ | 10¹⁹ | 10²⁰ | 10¹⁹, with the rate following the density of states |
| --- | --- | --- | --- | --- | --- |
| S1278 | holes | +561 | +363 ± 2 | +166 | +329 |
| S1278 | electrons (too heavy for band transport) | −646 | −448 ± 2 | −249 | −453 |
| S400 | holes (too heavy for band transport) | +606 | +408 ± 1 | +209 | +365 |
| S400 | electrons (too heavy for band transport) | −626 | −428 ± 2 | −232 | −409 |

Spins
U − J is 2.1 eV on Mn d, as fixed by matching HSE06's moment in this compound; 2.8 eV on Co d, as fixed by matching HSE06's moment in this compound; 3.3 eV on Cu d, as fixed by matching HSE06's moment in this compound. For S1278: The moments were started opposed, as in the lowest of the calculated orders that fit this cell, and the cell ended with 5.0 μB. That state is kept at every temperature. That parts the two spins' edges by 361 meV for holes and 703 meV for electrons. For S400: The moments were started parallel, which needn't be the lowest order, and the cell ended with 13.0 μB. That state is kept at every temperature. That parts the two spins' edges by 100 meV for holes and 622 meV for electrons. So these orderings differ in spin order too, which may cause some of the differences between their values. Once heat disorders the moments both spins would count alike, which can double a band's effective density of states and add up to (k/e) ln 2 to the size of its Seebeck coefficient.

No power factor or zT
Neither is given for holes and electrons in S1278 and S400, since their scattering wasn't calculated.
